# Powder patterns and thermal motion: Cs6SrCaEuHg2PbCl18, polymorph F4

DFT here is VASP in r²SCAN+rVV10.

The nominal charges in Cs6SrCaEuHg2PbCl18 are Cs +1, Sr +2, Ca +2, Eu +2, Hg +2, Pb +2 and Cl -1.

Conventional cell of ordering F4-1 at 300 K, from DFT's static cell and the learned potential's expansion by zero-point and thermal motion together
Polymorph F4 is an ensemble of orderings. Patterns were simulated for ordering F4-1 (C2, 60 atoms) and ordering F4-49 (P1, 60 atoms), which stand for 57% and 42% of its weight at 300 K, each for itself and for any uncalculated orderings that are assigned to it. The drawn pattern is their sum with those weights. Each is a periodic ordering, so disorder within a crystal isn't included. The tables here are for ordering F4-1 alone.
| Space group | a (Å) | b | c | α (°) | β | γ |
| --- | --- | --- | --- | --- | --- | --- |
| C2 | 10.862 | 32.805 | 12.341 | 90.0 | 116.1 | 90.0 |

Its highest X-ray peaks from 2θ = 3.1° to 70°, simulated for a wavelength of 1.5406 Å and lines 0.12° wide, each given by the reflection that adds the most at its top, and how far the learned potential's own cell would shift that
| h k l | d (Å) | 2θ (°) | Peak's height (highest = 100) | Shift in 2θ (°) |
| --- | --- | --- | --- | --- |
| 0 6 2 | 3.891 | 22.83 | 100 | 0.07 |
| 2 6 −1 | 3.853 | 23.06 | 84 | −0.01 |
| 0 0 4 | 2.770 | 32.29 | 34 | 0.19 |
| 4 0 −2 | 2.716 | 32.96 | 32 | −0.04 |
| 2 12 1 | 2.234 | 40.33 | 35 | 0.05 |
| 4 6 −4 | 2.227 | 40.47 | 35 | 0.00 |

Mean square displacements in ordering F4-1 at 300 K, in the learned potential (Å²)
| Cl | Ca | Sr | Cs | Eu | Hg | Pb |
| --- | --- | --- | --- | --- | --- | --- |
| 0.0438 | 0.0132 | 0.0162 | 0.0393 | 0.0155 | 0.0180 | 0.0181 |

Limits and warnings
Texture, absorption, anomalous scattering and diffuse scattering are left out.
No thermal factors or expansion could be calculated for ordering F4-49, since too many of its interpolated phonons in the learned potential are imaginary.
Each ordering is periodic, so lines that come only from its order would be weaker, broader or absent in a disordered sample.
The neutron pattern is the nuclei's alone, with no magnetic lines.
Neutrons are strongly absorbed by natural Eu and Hg, and that absorption is left out.
In ordering F4-1 56% of the rms force at 300 K isn't harmonic, so its values at that temperature and above are rough.
No separate long-range electric term is added to the phonons, so the splitting of longitudinal from transverse optical modes is missing at Γ and rough near it.


DFT did not finish relaxing ordering F4-1, so its peaks' angles, and their shifts in the learned potential's cell, are for a cell
  that isn't at DFT's minimum.